# A pull to the peak of the stress for F3-1: Th4Sc2Pd2O13

Its self-consistent runs, the preliminary ones and those for corrections included. Energies and band edges depend on the cutoff and k-points, and different programs and functionals share no zero. A gap that is reported also takes in k-points off these meshes
| Program | Functional | Cutoff (eV) | Cell | Å³/atom | k-points | Energy (eV) | Band edges on its mesh (eV) | Pressure (GPa) | Largest force (eV/Å) |
| --- | --- | --- | --- | --- | --- | --- | --- | --- | --- |
| Our DFT code | r2scan+rvv10 | 500 | Pd2Sc2Th4O13 | 13.300 | 13 | −78636.53035 | 11.8496 14.1938 | 0.004 | 0.0067 |
| Our DFT code | r2scan+rvv10 | 500 | Pd2Sc2Th4O13 | 13.300 | 48 | −78636.53029 | 11.8522 14.2078 | 0.005 | 0.0067 |
| Our DFT code | r2scan+rvv10 | 500 | Pd2Sc2Th4O13 | 13.358 | 20 | −78636.51648 | 11.8123 14.1524 | −0.550 | 0.0017 |
| Our DFT code | r2scan+rvv10 | 500 | Pd2Sc2Th4O13 | 13.545 | 20 | −78636.47957 | 11.5670 13.8742 | −2.984 | 0.0018 |
| Our DFT code | r2scan+rvv10 | 500 | Pd2Sc2Th4O13 | 13.387 | 20 | −78636.50033 | 11.7797 14.1430 | −0.716 | 0.0006 |
| Our DFT code | r2scan+rvv10 | 500 | Pd2Sc2Th4O13 | 13.357 | 20 | −78636.50464 | 11.8104 14.1511 | −0.585 | 0.0011 |
| Our DFT code | r2scan+rvv10 | 500 | Pd2Sc2Th4O13 | 13.355 | 20 | −78636.51650 | 11.8153 14.1547 | −0.526 | 0.0009 |
| Our DFT code | r2scan+rvv10 | 500 | Pd2Sc2Th4O13 | 13.514 | 20 | −78636.31642 | 11.7150 14.0414 | −1.866 | 0.0011 |
| Our DFT code | r2scan+rvv10 | 500 | Pd2Sc2Th4O13 | 13.528 | 20 | −78636.31661 | 11.6973 14.0222 | −2.038 | 0.0024 |
| Our DFT code | r2scan+rvv10 | 500 | Pd2Sc2Th4O13 | 13.740 | 20 | −78635.73120 | 11.5469 13.8463 | −3.374 | 0.0051 |
| Our DFT code | r2scan+rvv10 | 500 | Pd2Sc2Th4O13 | 13.760 | 20 | −78635.73234 | 11.5222 13.8212 | −3.615 | 0.0028 |
| Our DFT code | r2scan+rvv10 | 500 | Pd2Sc2Th4O13 | 13.975 | 20 | −78635.01902 | 11.1663 13.5362 | −2.951 | 0.0106 |
| Our DFT code | r2scan+rvv10 | 500 | Pd2Sc2Th4O13 | 14.011 | 20 | −78635.02908 | 11.1167 13.5014 | −3.228 | 0.0048 |
| Our DFT code | r2scan+rvv10 | 500 | Pd2Sc2Th4O13 | 14.016 | 20 | −78635.02908 | 11.1107 13.4949 | −3.276 | 0.0094 |
| Our DFT code | r2scan+rvv10 | 500 | Pd2Sc2Th4O13 | 13.646 | 20 | −78636.06343 | 11.6148 13.9228 | −2.942 | 0.0067 |
| Our DFT code | r2scan+rvv10 | 500 | Pd2Sc2Th4O13 | 13.890 | 20 | −78635.36640 | 11.3250 13.6688 | −3.775 | 0.0047 |
| Our DFT code | r2scan+rvv10 | 500 | Pd2Sc2Th4O13 | 13.875 | 20 | −78635.36694 | 11.3413 13.6879 | −3.583 | 0.0048 |
| Our DFT code | r2scan+rvv10 | 500 | Pd2Sc2Th4O13 | 13.704 | 20 | −78635.90613 | 11.5718 13.8720 | −3.315 | 0.0097 |
